# A search for the first reaction for F1-1: LiScAlPbBr9

Its self-consistent runs, the preliminary ones and those for corrections included. Energies and band edges depend on the cutoff and k-points, and different programs and functionals share no zero
| Program | Functional | Cutoff (eV) | Cell | Å³/atom | k-points | Energy (eV) | Pressure (GPa) | Largest force (eV/Å) |
| --- | --- | --- | --- | --- | --- | --- | --- | --- |
| VASP | r2scan+rvv10 (spin) | 500 | Pb4Br8 | 31.817 | 8 | −339.42451 |  | 0.0451 |
| VASP | r2scan+rvv10 | 600 | Pb4Br8 | 30.312 | 6 | −339.47095 | 0.033 | 0.0109 |
| VASP | r2scan+rvv10 | 600 | Pb4Br8 | 30.312 | 18 | −339.50761 | −0.004 | 0.0193 |
| VASP | r2scan+rvv10 (spin) | 500 | Sc2Br6 | 32.650 | 5 | −121.11673 |  | 0.0426 |
| VASP | r2scan+rvv10 | 600 | Sc2Br6 | 30.027 | 4 | −121.20577 | −0.030 | 0.0059 |
| VASP | r2scan+rvv10 | 600 | Sc2Br6 | 30.029 | 4 | −121.20600 | −0.002 | 0.0016 |
| VASP | r2scan+rvv10 | 600 | Sc2Br6 | 30.029 | 18 | −121.20633 | −0.000 | 0.0005 |
| VASP | r2scan+rvv10 (spin) | 500 | Li4Al4Br16 | 30.062 | 5 | −286.59195 |  | 0.0345 |
| VASP | r2scan+rvv10 | 600 | Li4Al4Br16 | 28.004 | 4 | −286.73912 | −0.002 | 0.0147 |
| VASP | r2scan+rvv10 | 600 | Li4Al4Br16 | 28.004 | 14 | −286.74334 | 0.012 | 0.0147 |
| VASP | r2scan+rvv10 (spin) | 500 | Al10O16 | 9.125 | 8 | −240.58110 |  | 0.3450 |
| VASP | r2scan+rvv10 (spin) | 600 | Al10O16 | 9.067 | 8 | −240.60409 | 0.069 | 0.0064 |
| VASP | r2scan+rvv10 | 500 | Al10O16 | 9.067 | 10 | −240.20850 |  | 0.4607 |
| VASP | r2scan+rvv10 (spin) | 500 | Al10O16 | 9.067 | 10 | −240.61186 |  | 0.0063 |
| VASP | r2scan+rvv10 (spin) | 500 | Al10O16 | 9.067 | 10 | −240.59540 |  | 0.0713 |
| VASP | r2scan+rvv10 (spin) | 500 | Al10O16 | 9.067 | 18 | −240.40103 |  | 0.2468 |
| VASP | r2scan+rvv10 (spin) | 600 | Al10O16 | 9.067 | 24 | −240.60616 | 0.078 | 0.0062 |
| VASP | r2scan+rvv10 (spin) | 500 | Al4O6 | 8.514 | 13 | −95.09788 |  | 0.0294 |
| VASP | r2scan+rvv10 | 600 | Al4O6 | 8.441 | 10 | −95.10422 | 0.030 | 0.0027 |
| VASP | r2scan+rvv10 | 600 | Al4O6 | 8.441 | 32 | −95.10554 | 0.064 | 0.0028 |
| VASP | r2scan+rvv10 (spin) | 500 | Al4O6 | 9.364 | 20 | −94.79500 |  | 0.0631 |
| VASP | r2scan+rvv10 | 600 | Al4O6 | 9.300 | 13 | −94.79479 | 0.026 | 0.0050 |
| VASP | r2scan+rvv10 | 600 | Al4O6 | 9.300 | 69 | −94.79678 | 0.013 | 0.0050 |
| VASP | r2scan+rvv10 (spin) | 500 | Al16O24 | 8.998 | 8 | −379.15759 |  | 0.0680 |
| VASP | r2scan+rvv10 | 600 | Al16O24 | 8.921 | 6 | −379.18509 | −0.019 | 0.0153 |
| VASP | r2scan+rvv10 | 600 | Al16O24 | 8.921 | 18 | −379.18873 | 0.033 | 0.0154 |
| VASP | r2scan+rvv10 (spin) | 500 | Al4Pb2Br16 | 36.984 | 5 | −373.49485 |  | 0.1596 |
| VASP | r2scan+rvv10 | 600 | Al4Pb2Br16 | 34.192 | 4 | −373.65319 | 0.011 | 0.0160 |
| VASP | r2scan+rvv10 | 600 | Al4Pb2Br16 | 34.192 | 14 | −373.65823 | 0.014 | 0.0168 |
| VASP | r2scan+rvv10 (spin) | 500 | Li4Al20O32 | 8.805 | 4 | −518.84304 |  | 0.0491 |
| VASP | r2scan+rvv10 | 600 | Li4Al20O32 | 8.773 | 4 | −518.88930 | −0.031 | 0.0014 |
| VASP | r2scan+rvv10 | 600 | Li4Al20O32 | 8.773 | 8 | −518.88993 | −0.041 | 0.0016 |
